# A shear to the peak of the stress for Lu: Lu6GeAu

Its self-consistent runs, the preliminary ones and those for corrections included. Energies and band edges depend on the cutoff and k-points, and different programs and functionals share no zero
| Program | Functional | Cutoff (eV) | Cell | Å³/atom | k-points | Energy (eV) | Pressure (GPa) | Largest force (eV/Å) |
| --- | --- | --- | --- | --- | --- | --- | --- | --- |
| Our DFT code | r2scan+rvv10 | 500 | Lu2 | 28.463 | 120 | −29481.76702 | −0.002 | 0.0000 |
| Our DFT code | r2scan+rvv10 | 500 | Lu2 | 28.467 | 280 | −29481.76602 | 0.002 | 0.0000 |
| Our DFT code | r2scan+rvv10 | 500 | Lu2 | 28.467 | 1800 | −29481.76539 | 0.000 | 0.0017 |
| Our DFT code | r2scan+rvv10 | 500 | Lu2 | 28.752 | 1800 | −29481.76364 | −0.485 | 0.0002 |
| Our DFT code | r2scan+rvv10 | 500 | Lu2 | 28.752 | 1800 | −29481.76365 | −0.486 | 0.0001 |
| Our DFT code | r2scan+rvv10 | 500 | Lu2 | 28.752 | 1800 | −29481.76342 | −0.433 | 0.0016 |
| Our DFT code | r2scan+rvv10 | 500 | Lu2 | 28.467 | 1800 | −29481.75334 | 0.057 | 0.0003 |
| Our DFT code | r2scan+rvv10 | 500 | Lu2 | 28.508 | 1800 | −29481.75334 | −0.004 | 0.0013 |
| Our DFT code | r2scan+rvv10 | 500 | Lu2 | 28.563 | 1800 | −29481.71748 | 0.007 | 0.0008 |
| Our DFT code | r2scan+rvv10 | 500 | Lu2 | 28.572 | 1800 | −29481.71735 | 0.003 | 0.0019 |
| Our DFT code | r2scan+rvv10 | 500 | Lu2 | 28.633 | 1800 | −29481.66354 | −0.052 | 0.0006 |
| Our DFT code | r2scan+rvv10 | 500 | Lu2 | 28.605 | 1800 | −29481.66298 | 0.005 | 0.0014 |
| Our DFT code | r2scan+rvv10 | 500 | Lu2 | 28.631 | 1800 | −29481.60749 | −0.150 | 0.0052 |
| Our DFT code | r2scan+rvv10 | 500 | Lu2 | 28.545 | 1800 | −29481.60718 | −0.015 | 0.0068 |
| Our DFT code | r2scan+rvv10 | 500 | Lu2 | 28.535 | 1800 | −29481.60709 | 0.003 | 0.0080 |
| Our DFT code | r2scan+rvv10 | 500 | Lu2 | 28.589 | 1800 | −29481.69174 | 0.016 | 0.0020 |
| Our DFT code | r2scan+rvv10 | 500 | Lu2 | 28.598 | 1800 | −29481.69183 | −0.001 | 0.0012 |
| Our DFT code | r2scan+rvv10 | 500 | Lu2 | 28.619 | 1800 | −29481.63340 | −0.050 | 0.0103 |
| Our DFT code | r2scan+rvv10 | 500 | Lu2 | 28.589 | 1800 | −29481.63309 | 0.006 | 0.0086 |
| Our DFT code | r2scan+rvv10 | 500 | Lu2 | 28.592 | 1800 | −29481.63317 | 0.001 | 0.0062 |
| Our DFT code | r2scan+rvv10 | 500 | Lu2 | 28.602 | 1800 | −29481.67766 | 0.003 | 0.0055 |
| Our DFT code | r2scan+rvv10 | 500 | Lu2 | 28.599 | 1800 | −29481.64793 | 0.005 | 0.0069 |
| Our DFT code | r2scan+rvv10 | 500 | Lu2 | 28.602 | 1800 | −29481.64788 | 0.001 | 0.0069 |
